# A search for the easiest sulfiding for F1-1: KRbTa3AuO9

Its self-consistent runs, the preliminary ones and those for corrections included. Energies and band edges depend on the cutoff and k-points, and different programs and functionals share no zero
| Program | Functional | Cutoff (eV) | Cell | Å³/atom | k-points | Energy (eV) | Pressure (GPa) | Largest force (eV/Å) |
| --- | --- | --- | --- | --- | --- | --- | --- | --- |
| VASP | r2scan+rvv10 (spin) | 500 | Au4O6 | 13.332 | 12 | −233.86840 |  | 0.1084 |
| VASP | r2scan+rvv10 | 600 | Au4O6 | 12.980 | 10 | −233.91431 | 0.124 | 0.0069 |
| VASP | r2scan+rvv10 | 600 | Au4O6 | 12.980 | 44 | −233.91464 | 0.138 | 0.0080 |
| VASP | r2scan+rvv10 (spin) | 500 | K4Ta8O22 | 12.392 | 4 | −669.77769 |  | 0.0743 |
| VASP | r2scan+rvv10 | 600 | K4Ta8O22 | 12.300 | 4 | −669.82407 | 0.037 | 0.0143 |
| VASP | r2scan+rvv10 | 600 | K4Ta8O22 | 12.300 | 10 | −669.82585 | 0.021 | 0.0152 |
| VASP | r2scan+rvv10 (spin) | 500 | Rb1Ta1O3 | 13.337 | 14 | −98.36194 |  | 0.2224 |
| VASP | r2scan+rvv10 | 600 | Rb1Ta1O3 | 13.127 | 12 | −98.37340 | 0.138 | 0.0245 |
| VASP | r2scan+rvv10 | 600 | Rb1Ta1O3 | 13.127 | 40 | −98.37853 | 0.097 | 0.0730 |
| VASP | r2scan+rvv10 (spin) | 500 | Rb4Ta4O12 | 16.661 | 8 | −393.30825 |  | 0.1655 |
| VASP | r2scan+rvv10 | 600 | Rb4Ta4O12 | 16.462 | 6 | −393.33795 | 0.108 | 0.0112 |
| VASP | r2scan+rvv10 | 600 | Rb4Ta4O12 | 16.462 | 23 | −393.33869 | −0.018 | 0.0118 |
| VASP | r2scan+rvv10 | 600 | S1H2 | 650.000 | 1 | −14.82476 | −0.001 | 0.0001 |
| VASP | r2scan+rvv10 | 600 | O1H2 | 650.000 | 1 | −15.06425 | −0.002 | 0.0013 |
| VASP | r2scan+rvv10 | 600 | O1H2 | 650.000 | 1 | −15.06426 | −0.002 | 0.0012 |
| VASP | r2scan+rvv10 (spin) | 500 | Rb8S10Au12 | 28.813 | 4 | −819.85375 |  | 0.0666 |
| VASP | r2scan+rvv10 | 600 | Rb8S10Au12 | 27.904 | 4 | −819.97800 | 0.011 | 0.0098 |
| VASP | r2scan+rvv10 | 600 | Rb8S10Au12 | 27.904 | 6 | −819.98217 | 0.022 | 0.0092 |
| VASP | r2scan+rvv10 (spin) | 500 | Rb4Ta20O52 | 13.680 | 4 | −1613.18502 |  | 0.2390 |
| VASP | r2scan+rvv10 | 600 | Rb4Ta20O52 | 13.525 | 3 | −1613.35506 | 0.012 | 0.0123 |
| VASP | r2scan+rvv10 | 600 | Rb4Ta20O52 | 13.525 | 12 | −1613.36731 | 0.003 | 0.0135 |
| VASP | r2scan+rvv10 (spin) | 500 | Rb6Ta16O42 | 13.918 | 4 | −1343.86435 |  | 0.2338 |
| VASP | r2scan+rvv10 | 600 | Rb6Ta16O42 | 13.836 | 6 | −1343.94739 | 0.024 | 0.0087 |
| VASP | r2scan+rvv10 (spin) | 500 | Rb6Ta16O42 | 13.836 | 6 | −1343.98692 |  | 0.0523 |
| VASP | r2scan+rvv10 | 500 | Rb6Ta16O42 | 13.836 | 6 | −1343.98692 |  | 0.0535 |
| VASP | r2scan+rvv10 (spin) | 500 | Rb6Ta16O42 | 13.836 | 7 | −1343.98694 |  | 0.0531 |
| VASP | r2scan+rvv10 (spin) | 500 | Rb6Ta16O42 | 13.836 | 6 | −1343.98692 |  | 0.0553 |
| VASP | r2scan+rvv10 (spin) | 500 | Rb6Ta16O42 | 13.836 | 14 | −1343.98569 |  | 0.0499 |
| VASP | r2scan+rvv10 (spin) | 500 | Rb6Ta16O42 | 13.836 | 6 | −1343.98694 |  | 0.0524 |
| VASP | r2scan+rvv10 | 600 | Rb6Ta16O42 | 13.836 | 15 | −1343.98808 | −0.001 | 0.0190 |

Further known sources of error: forms, sites, paths or phases that the search missed.
